# Powder patterns and thermal motion: Na5SbO, polymorph S6

DFT here is VASP in r²SCAN+rVV10.

The nominal charges in Na5SbO are Na +1, Sb -3 and O -2.

Conventional cell of polymorph S6 at 300 K, from DFT's static cell and the learned potential's expansion by zero-point and thermal motion together
| Space group | a (Å) | b | c | α (°) | β | γ |
| --- | --- | --- | --- | --- | --- | --- |
| P2_1/m | 6.038 | 6.296 | 8.584 | 90.0 | 109.8 | 90.0 |

Its highest X-ray peaks from 2θ = 3.1° to 70°, simulated for a wavelength of 1.5406 Å and lines 0.12° wide, each given by the reflection that adds the most at its top, and how far the learned potential's own cell would shift that
| h k l | d (Å) | 2θ (°) | Peak's height (highest = 100) | Shift in 2θ (°) |
| --- | --- | --- | --- | --- |
| 0 1 1 | 4.966 | 17.85 | 79 | −0.01 |
| 1 1 0 | 4.218 | 21.05 | 95 | −0.06 |
| 1 1 −1 | 4.197 | 21.15 | 94 | −0.11 |
| 1 2 0 | 2.754 | 32.49 | 58 | 0.01 |
| 1 2 1 | 2.485 | 36.12 | 100 | 0.00 |
| 1 2 −2 | 2.472 | 36.32 | 78 | −0.09 |

Mean square displacements in S6 at 300 K, in the learned potential (Å²)
| O | Na | Sb |
| --- | --- | --- |
| 0.0123 | 0.0246 | 0.0134 |

Limits and warnings
Texture, absorption, anomalous scattering and diffuse scattering are left out.
In S6 53% of the rms force at 600 K isn't harmonic, so its values at that temperature and above are rough.
No separate long-range electric term is added to the phonons, so the splitting of longitudinal from transverse optical modes is missing at Γ and rough near it.
